# A search for the first decomposition for F2-1: Cs15Na3Nb2V2AsPO24

Its self-consistent runs, the preliminary ones and those for corrections included. Energies and band edges depend on the cutoff and k-points, and different programs and functionals share no zero
| Program | Functional | Cutoff (eV) | Cell | Å³/atom | k-points | Energy (eV) | Pressure (GPa) | Largest force (eV/Å) |
| --- | --- | --- | --- | --- | --- | --- | --- | --- |
| VASP | r2scan+rvv10 (spin) | 500 | Cs12As4O16 | 23.430 | 5 | −525.66112 |  | 0.0414 |
| VASP | r2scan+rvv10 | 600 | Cs12As4O16 | 22.895 | 3 | −525.65860 | 0.043 | 0.0133 |
| VASP | r2scan+rvv10 | 600 | Cs12As4O16 | 22.895 | 12 | −525.66945 | 0.017 | 0.0095 |
| VASP | r2scan+rvv10 (spin) | 500 | Cs12Nb4O16 | 24.878 | 5 | −588.49510 |  | 0.0682 |
| VASP | r2scan+rvv10 | 600 | Cs12Nb4O16 | 24.163 | 4 | −588.59347 | 0.009 | 0.0232 |
| VASP | r2scan+rvv10 | 600 | Cs12Nb4O16 | 24.163 | 12 | −588.59576 | 0.011 | 0.0218 |
| VASP | r2scan+rvv10 (spin) | 500 | Cs4Na2P2O8 | 18.113 | 10 | −214.51287 |  | 0.0725 |
| VASP | r2scan+rvv10 | 600 | Cs4Na2P2O8 | 17.588 | 6 | −214.56288 | −0.027 | 0.0386 |
| VASP | r2scan+rvv10 | 600 | Cs4Na2P2O8 | 17.588 | 25 | −214.56293 | −0.001 | 0.0360 |
| VASP | r2scan+rvv10 (spin) | 500 | Cs4Na2V2O8 | 19.422 | 8 | −228.26300 |  | 0.3905 |
| VASP | r2scan+rvv10 | 600 | Cs4Na2V2O8 | 18.860 | 6 | −228.35001 | −0.008 | 0.0118 |
| VASP | r2scan+rvv10 | 600 | Cs4Na2V2O8 | 18.860 | 25 | −228.34978 | 0.032 | 0.0112 |
| VASP | r2scan+rvv10 (spin) | 500 | Cs10O4 | 47.396 | 4 | −299.41727 |  | 0.1733 |
| VASP | r2scan+rvv10 | 600 | Cs10O4 | 46.436 | 4 | −299.46679 | 0.018 | 0.0082 |
| VASP | r2scan+rvv10 | 600 | Cs10O4 | 46.436 | 13 | −299.38989 | 0.004 | 0.0089 |
| VASP | r2scan+rvv10 | 600 | Cs10O4 | 46.436 | 24 | −299.41440 | 0.004 | 0.0117 |
| VASP | r2scan+rvv10 (spin) | 500 | Cs2O2 | 26.209 | 12 | −68.90660 |  | 0.0874 |
| VASP | r2scan+rvv10 | 600 | Cs2O2 | 25.511 | 11 | −68.91439 | −0.005 | 0.0052 |
| VASP | r2scan+rvv10 | 600 | Cs2O2 | 25.511 | 42 | −68.91412 | −0.006 | 0.0039 |
| VASP | r2scan+rvv10 (spin) | 500 | Cs2O1 | 33.024 | 8 | −61.83987 |  | 0.0412 |
| VASP | r2scan+rvv10 | 600 | Cs2O1 | 32.076 | 8 | −61.83168 | 0.018 | 0.0028 |
| VASP | r2scan+rvv10 | 600 | Cs2O1 | 32.076 | 28 | −61.84299 | −0.005 | 0.0061 |
| VASP | r2scan+rvv10 (spin) | 500 | Cs2O1 | 33.530 | 12 | −61.82705 |  | 0.0213 |
| VASP | r2scan+rvv10 | 600 | Cs2O1 | 32.863 | 7 | −61.82516 | 0.040 | 0.0202 |
| VASP | r2scan+rvv10 | 600 | Cs2O1 | 32.863 | 31 | −61.82869 | −0.039 | 0.0265 |
| VASP | r2scan+rvv10 (spin) | 500 | Cs8O4 | 31.174 | 8 | −246.80222 |  | 0.0792 |
| VASP | r2scan+rvv10 | 600 | Cs8O4 | 28.911 | 6 | −246.89514 | 0.038 | 0.0078 |
| VASP | r2scan+rvv10 | 600 | Cs8O4 | 28.917 | 6 | −246.89536 | 0.005 | 0.0012 |
| VASP | r2scan+rvv10 | 600 | Cs8O4 | 28.917 | 20 | −246.89985 | 0.005 | 0.0027 |
| VASP | r2scan+rvv10 (spin) | 500 | Cs8Nb8O24 | 18.853 | 5 | −666.88690 |  | 0.0535 |
| VASP | r2scan+rvv10 | 600 | Cs8Nb8O24 | 18.565 | 4 | −666.98255 | 0.006 | 0.0180 |
| VASP | r2scan+rvv10 | 600 | Cs8Nb8O24 | 18.565 | 15 | −666.98409 | 0.011 | 0.0182 |
| VASP | r2scan+rvv10 (spin) | 500 | Cs4V2O7 | 21.893 | 8 | −209.68275 |  | 0.4219 |
| VASP | r2scan+rvv10 | 600 | Cs4V2O7 | 21.156 | 7 | −209.76407 | 0.011 | 0.0325 |
| VASP | r2scan+rvv10 | 600 | Cs4V2O7 | 21.156 | 25 | −209.76518 | −0.013 | 0.0304 |
| VASP | r2scan+rvv10 (spin) | 500 | Cs4Na2As2O8 | 19.263 | 8 | −217.26965 |  | 0.0680 |
| VASP | r2scan+rvv10 | 600 | Cs4Na2As2O8 | 18.787 | 6 | −217.29825 | −0.070 | 0.0391 |
| VASP | r2scan+rvv10 | 600 | Cs4Na2As2O8 | 18.787 | 25 | −217.29924 | −0.054 | 0.0381 |
| VASP | r2scan+rvv10 (spin) | 500 | Cs12P4O16 | 22.087 | 5 | −519.88487 |  | 0.0466 |
| VASP | r2scan+rvv10 | 600 | Cs12P4O16 | 21.500 | 5 | −519.95219 | −0.046 | 0.0123 |
| VASP | r2scan+rvv10 | 600 | Cs12P4O16 | 21.500 | 12 | −519.95267 | 0.006 | 0.0138 |
| VASP | r2scan+rvv10 (spin) | 500 | Na2Nb2O6 | 11.938 | 10 | −120.91312 |  | 0.0590 |
| VASP | r2scan+rvv10 | 600 | Na2Nb2O6 | 11.825 | 6 | −120.93218 | −0.032 | 0.0195 |
| VASP | r2scan+rvv10 | 600 | Na2Nb2O6 | 11.825 | 32 | −120.93585 | −0.037 | 0.0407 |
